# A swap for HgBi2Cl10: Hg3Bi5Cl28

Its self-consistent runs, the preliminary ones and those for corrections included. Energies and band edges depend on the cutoff and k-points, and different programs and functionals share no zero. A gap that is reported also takes in k-points off these meshes
| Program | Functional | Cutoff (eV) | Cell | Å³/atom | k-points | Energy (eV) | Band edges on its mesh (eV) | Pressure (GPa) | Largest force (eV/Å) |
| --- | --- | --- | --- | --- | --- | --- | --- | --- | --- |
| Our DFT code | r2scan+rvv10 | 500 | Bi2Hg1Cl10 | 26.769 | 16 | −49480.48788 | 3.5643 6.4185 | −0.021 | 0.0561 |
| Our DFT code | r2scan+rvv10 | 500 | Bi2Hg1Cl10 | 26.711 | 16 | −49480.48829 | 3.5878 6.4262 | 0.002 | 0.0010 |
| Our DFT code | r2scan+rvv10 | 500 | Bi2Hg1Cl10 | 26.711 | 61 | −49480.48831 | 3.5837 6.4038 | 0.002 | 0.0010 |
| Our DFT code | r2scan+rvv10 | 500 | Hg5Bi10Cl50 | 26.711 | 6 | −247401.26320 | 3.6028 6.2765 | 0.096 | 0.0134 |
| Our DFT code | r2scan+rvv10 (spin) | 500 | Hg5Bi10Cl50 | 26.711 | 6 | −247401.26320 | 3.6028 6.2765 | 0.096 | 0.0134 |
| Our DFT code | r2scan+rvv10 | 500 | Hg5Bi10Cl50 | 26.711 | 6 | −247401.19876 | 3.5290 6.2382 | 0.117 | 0.0221 |
| Our DFT code | r2scan+rvv10 (spin) | 500 | Hg5Bi10Cl50 | 26.711 | 6 | −247401.19876 | 3.5290 6.2382 | 0.117 | 0.0221 |
| Our DFT code | r2scan+rvv10 | 500 | Bi2Hg1Cl10 | 26.711 | 31 | −49480.48832 | 3.5728 6.4183 | 0.002 | 0.0010 |
| Our DFT code | r2scan+rvv10 | 500 | Bi2Hg1Cl10 | 26.711 | 16 | −49480.48829 | 3.5878 6.4262 |  |  |
| Our DFT code | r2scan+rvv10 | 500 | Bi2Hg1Cl10 | 26.711 | 22 | −49480.48819 | 3.5850 6.4183 | 0.002 | 0.0009 |
| Our DFT code | r2scan+rvv10 | 500 | Hg5Bi10Cl50 | 26.711 | 7 | −247401.26400 | 3.6017 6.2807 | 0.095 | 0.0132 |
| Our DFT code | r2scan+rvv10 | 500 | Hg5Bi10Cl50 | 26.711 | 7 | −247401.19951 | 3.5214 6.2382 | 0.117 | 0.0218 |
| Our DFT code | r2scan+rvv10 | 500 | Bi10Hg5Cl50 | 26.711 | 6 | −247402.44019 | 3.5843 6.4163 | −0.001 | 0.0153 |
| Our DFT code | r2scan+rvv10 | 500 | Bi10Hg5Cl50 | 26.711 | 7 | −247402.44084 | 3.5720 6.4163 | −0.002 | 0.0152 |
